# Inelastic neutron scattering: RbMgAuBr4, polymorph S10

The nominal charges in RbMgAuBr4 are Rb +1, Mg +2, Au +1 and Br -1.

Inelastic neutron scattering of polymorph S10: peaks of a powder's coherent one-phonon spectrum at 20 K, from the learned potential's phonons, averaged over Q from 2 to 10 1/Å
A peak is a bin, 0.50 meV wide, that stands over three combined standard errors above the dip between it and any higher one. The search starts after the first bin that lies wholly above 0.1 THz, and at most the ten highest are listed.
| Energy (meV) | THz | S (fm² per meV and atom) | Standard error of S over ten batches of directions |
| --- | --- | --- | --- |
| 2.2 | 0.54 | 0.9419 | ±0.0366 |
| 6.2 | 1.51 | 0.4392 | ±0.0074 |
| 13.2 | 3.20 | 0.1991 | ±0.0038 |
| 14.7 | 3.56 | 0.0859 | ±0.0041 |
| 18.2 | 4.41 | 0.0951 | ±0.0036 |
| 24.2 | 5.86 | 0.0859 | ±0.0021 |
| 25.7 | 6.22 | 0.1215 | ±0.0027 |
| 27.2 | 6.58 | 0.0545 | ±0.0020 |
| 30.2 | 7.31 | 0.0580 | ±0.0017 |
| 36.7 | 8.88 | 0.0855 | ±0.0030 |

Limits and warnings
The bars cover the sampling alone. Incoherent scattering, absorption, scattering by several phonons and the modes' widths are left out, as is which Q and E an instrument can reach.
In S10 45% of the rms force at 600 K isn't harmonic, so its values at that temperature and above are rough.
For Rb in S10 45% of the rms force isn't harmonic at 300 K, so that element's motion is rough from there.
No separate long-range electric term is added to the phonons, so the splitting of longitudinal from transverse optical modes is missing at Γ and rough near it.

Wall time and hardware
The phonons, the pair distributions and the neutron spectra together, in the learned potential, for S10 (14 atoms in the cell): 5 s on one H100 and 20 CPU cores, both shared with up to five other calculations.
